# Thermodynamic integration for S2: Zr5Po4F12

Its self-consistent runs, the preliminary ones and those for corrections included. Energies and band edges depend on the cutoff and k-points, and different programs and functionals share no zero. More runs aren't shown, and the results use them
| Program | Functional | Cutoff (eV) | Cell | Å³/atom | k-points | Energy (eV) | Pressure (GPa) | Largest force (eV/Å) |
| --- | --- | --- | --- | --- | --- | --- | --- | --- |
| VASP | r2scan+rvv10 | 600 | Zr10Po8F24 | 19.761 | 13 | −908.66316 | −0.049 | 0.1075 |
| VASP | r2scan+rvv10 | 600 | Zr10Po8F24 | 23.535 | 7 | −895.52862 | −0.906 | 2.8145 |
| VASP | r2scan+rvv10 | 600 | Zr20Po16F48 | 21.989 | 6 | −1794.48765 | −1.204 | 3.9757 |
| VASP | r2scan+rvv10 | 600 | Zr20Po16F48 | 35.648 | 4 | −1765.13963 | −0.221 | 9.0734 |
| VASP | r2scan+rvv10 | 600 | Zr20Po16F48 | 20.060 | 6 | −1812.45988 | −0.125 | 2.5733 |
| VASP | r2scan+rvv10 | 600 | Zr10Po8F24 | 35.016 | 7 | −887.09303 | −2.714 | 5.0890 |
| VASP | r2scan+rvv10 | 600 | Zr20Po16F48 | 30.542 | 6 | −1771.24173 | −1.154 | 6.2100 |
| VASP | r2scan+rvv10 | 600 | Zr20Po16F48 | 22.516 | 4 | −1797.78458 | −1.624 | 4.2752 |
| VASP | r2scan+rvv10 | 600 | Zr20Po16F48 | 20.683 | 6 | −1804.39797 | −0.517 | 3.4373 |
| VASP | r2scan+rvv10 | 600 | Zr10Po8F24 | 35.737 | 7 | −886.94120 | −1.361 | 5.1314 |
| VASP | r2scan+rvv10 | 600 | Zr20Po16F48 | 21.162 | 6 | −1805.46463 | −1.589 | 3.0195 |
| VASP | r2scan+rvv10 | 600 | Zr20Po16F48 | 20.125 | 4 | −1811.62063 | −0.864 | 2.3947 |
| VASP | r2scan+rvv10 | 600 | Zr10Po8F24 | 33.828 | 7 | −887.50150 | −0.086 | 5.2101 |
